# The filling of voids for S6: PtPb3Cl10

Its self-consistent runs, the preliminary ones and those for corrections included. Energies and band edges depend on the cutoff and k-points, and different programs and functionals share no zero
| Program | Functional | Cutoff (eV) | Cell | Å³/atom | k-points | Energy (eV) | Pressure (GPa) | Largest force (eV/Å) |
| --- | --- | --- | --- | --- | --- | --- | --- | --- |
| VASP | r2scan+rvv10 (spin) | 500 | Pb6Pt2Cl20 | 26.602 | 6 | −582.62702 |  | 0.0185 |
| VASP | r2scan+rvv10 | 600 | Pb6Pt2Cl20 | 26.586 | 3 | −582.70590 | 0.025 | 0.0035 |
| VASP | r2scan+rvv10 (spin) | 500 | Pb6Pt2Cl20H2 | 25.405 | 6 | −589.15127 |  | 0.9480 |
| VASP | r2scan+rvv10 (spin) | 600 | Pb6Pt2Cl20H2 | 25.418 | 3 | −589.28757 | −0.016 | 0.0085 |
| VASP | r2scan+rvv10 (spin) | 500 | Pb6Pt2Cl20H2 | 25.412 | 6 | −589.01441 |  | 1.3352 |
| VASP | r2scan+rvv10 (spin) | 600 | Pb6Pt2Cl20H2 | 25.278 | 3 | −589.19386 | 0.009 | 0.0383 |
| VASP | r2scan+rvv10 (spin) | 500 | Pb6Pt2Cl20H2 | 25.418 | 6 | −589.21809 |  | 0.0119 |
| VASP | r2scan+rvv10 (spin) | 600 | Pb6Pt2Cl20H2 | 25.412 | 6 | −589.28580 | 0.001 | 0.0028 |
| VASP | r2scan+rvv10 | 500 | Pb6Pt2Cl20H2 | 25.412 | 6 | −588.61212 |  | 0.0603 |
| VASP | r2scan+rvv10 (spin) | 500 | Pb6Pt2Cl20H2 | 25.412 | 6 | −589.21818 |  | 0.0081 |
| VASP | r2scan+rvv10 (spin) | 500 | Pb6Pt2Cl20H2 | 25.412 | 6 | −589.21783 |  | 0.0084 |
| VASP | r2scan+rvv10 (spin) | 600 | Pb6Pt2Cl20H2 | 25.410 | 10 | −589.28861 | 0.005 | 0.0027 |
| VASP | r2scan+rvv10 (spin) | 600 | Pb6Pt2Cl20H2 | 25.412 | 10 | −589.28832 | −0.000 | 0.0021 |
| VASP | r2scan+rvv10 (spin) | 500 | H2Cl2 | 20.032 | 18 | −20.77009 |  | 0.0315 |
| VASP | r2scan+rvv10 | 600 | H2Cl2 | 17.994 | 12 | −20.79738 | 0.004 | 0.0020 |
| VASP | r2scan+rvv10 | 600 | H2Cl2 | 17.994 | 62 | −20.79758 | 0.026 | 0.0016 |
| VASP | r2scan+rvv10 (spin) | 500 | Pb4Cl8 | 26.888 | 8 | −285.51118 |  | 0.0285 |
| VASP | r2scan+rvv10 | 600 | Pb4Cl8 | 25.829 | 6 | −285.58023 | −0.005 | 0.0029 |
| VASP | r2scan+rvv10 | 600 | Pb4Cl8 | 25.829 | 18 | −285.58314 | 0.064 | 0.0036 |
| VASP | r2scan+rvv10 (spin) | 500 | Pt2Pb2Cl12 | 25.897 | 7 | −297.76150 |  | 0.0985 |
| VASP | r2scan+rvv10 | 600 | Pt2Pb2Cl12 | 25.038 | 5 | −297.96430 | 0.009 | 0.0090 |
| VASP | r2scan+rvv10 | 600 | Pt2Pb2Cl12 | 25.010 | 5 | −297.96437 | 0.005 | 0.0007 |
| VASP | r2scan+rvv10 | 600 | Pt2Pb2Cl12 | 25.010 | 24 | −297.96611 | 0.079 | 0.0021 |
| VASP | r2scan+rvv10 (spin) | 600 | Pb6Pt2Cl20H2 | 25.410 | 10 | −589.28861 | 0.067 | 0.0028 |
